# Searches of neighbouring compositions: Sr5Ti9Hg3PbO27

DFT here is VASP in r²SCAN+rVV10. “The potential” is a learned interatomic potential.

SrTi4Hg2PbO12, as DFT relaxed it:
P21/c; a 7.692, b 7.766, c 11.015, α 90.0, β 134.3, γ 90.0
Sr 2a 0.000 0.000 0.000
Ti 4e 0.000 0.745 0.756
Ti 4e 0.495 0.747 0.247
Hg 2c 0.000 0.500 0.000
Hg 2b 0.500 0.000 0.000
Pb 2d 0.500 0.000 0.500
O 4e 0.326 0.206 0.015
O 4e 0.265 0.762 0.989
O 4e 0.042 0.510 0.758
O 4e 0.481 0.979 0.263
O 4e 0.767 0.748 0.775
O 4e 0.833 0.296 0.822
Sr has 12 O at 2.63–2.88 Å; Ti has 6 O at 1.82–2.20 Å; Hg has 2 or 4 O at 2.12–2.53 Å; Pb has 10 O at 2.51–2.92 Å.

The relaxation of SrTi4Hg2PbO12 on the coarser k-mesh, printed by the script:
step   energy/eV  volume/Å³  force/(eV/Å)  pressure/GPa  cycles
   1  -707.17256    467.189        0.1121          1.61      10
   2  -707.19826    471.218        0.0115         0.086      14

VASP's OSZICAR for SrTi4Hg2PbO12, on the final 3×3×3 k-mesh:
       N       E                     dE             d eps       ncg     rms          rms(c)
DAV:   1    -0.707353186016E+03   -0.70735E+03   -0.96206E+00  7952   0.199E+01    0.134E+01
DAV:   2    -0.707255540608E+03    0.97645E-01   -0.94587E-01  8576   0.969E+00    0.849E+00
DAV:   3    -0.707291274854E+03   -0.35734E-01   -0.33937E-01  8832   0.559E+00    0.262E+00
DAV:   4    -0.707248177705E+03    0.43097E-01   -0.88154E-02  8984   0.317E+00    0.881E-01
DAV:   5    -0.707249370970E+03   -0.11933E-02   -0.26107E-02  8968   0.102E+00    0.726E-01
DAV:   6    -0.707249486840E+03   -0.11587E-03   -0.28027E-03  8856   0.334E-01    0.113E-01
DAV:   7    -0.707249500073E+03   -0.13233E-04   -0.58070E-04  8304   0.236E-01    0.115E-01
DAV:   8    -0.707249496561E+03    0.35125E-05   -0.11942E-04  6280   0.878E-02
   1 F= -.70724950E+03 E0= -.70724950E+03  d E =-.134707E-31

SrTi3HgPbO9, as DFT relaxed it:
P1; a 5.485, b 5.487, c 13.590, α 89.6, β 89.7, γ 60.1
Sr 0.667 0.665 0.003
Sr 0.334 0.333 0.171
Ti 0.995 0.994 0.584
Ti 0.330 0.329 0.920
Ti 0.662 0.659 0.753
Ti 0.000 0.997 0.085
Ti 0.333 0.328 0.417
Ti 0.666 0.665 0.250
Hg 0.663 0.665 0.502
Hg 0.002 0.997 0.336
Pb 0.994 0.992 0.832
Pb 0.330 0.324 0.666
O 0.329 0.808 0.678
O 0.256 0.085 0.511
O 0.870 0.337 0.676
O 0.670 0.249 0.510
O 0.531 0.481 0.846
O 0.198 0.668 0.013
O 0.002 0.531 0.845
O 0.804 0.878 0.678
O 0.483 0.001 0.846
O 0.344 0.866 0.175
O 0.142 0.201 0.013
O 0.796 0.339 0.177
O 0.666 0.142 0.014
O 0.414 0.580 0.343
O 0.086 0.665 0.511
O 0.010 0.413 0.343
O 0.872 0.793 0.177
O 0.578 0.011 0.342
Sr has 12 O at 2.53–2.96 Å; Ti has 6 O at 1.85–2.12 Å; Hg has 3 or 6 O at 2.27–2.73 Å; Pb has 11 or 12 O at 2.49–3.00 Å.

The relaxation of SrTi3HgPbO9 on the coarser k-mesh, printed by the script:
step   energy/eV  volume/Å³  force/(eV/Å)  pressure/GPa  cycles
   1  -523.44298    352.235        0.2435          1.74       9
   2  -523.47236    354.705        0.0329         0.036      17

VASP's OSZICAR for SrTi3HgPbO9, on the final 5×5×2 k-mesh:
       N       E                     dE             d eps       ncg     rms          rms(c)
DAV:   1    -0.523578325683E+03   -0.52358E+03   -0.68448E+00 15328   0.199E+01    0.138E+01
DAV:   2    -0.523478967637E+03    0.99358E-01   -0.76406E-01 16208   0.103E+01    0.854E+00
DAV:   3    -0.523519331119E+03   -0.40363E-01   -0.26853E-01 16392   0.693E+00    0.176E+00
DAV:   4    -0.523467626372E+03    0.51705E-01   -0.84130E-02 17024   0.378E+00    0.709E-01
DAV:   5    -0.523469183150E+03   -0.15568E-02   -0.21612E-02 17248   0.103E+00    0.504E-01
DAV:   6    -0.523469216457E+03   -0.33306E-04   -0.24219E-03 17008   0.355E-01    0.283E-01
DAV:   7    -0.523469235545E+03   -0.19088E-04   -0.64873E-04 15992   0.194E-01    0.599E-02
DAV:   8    -0.523469230814E+03    0.47315E-05   -0.15295E-04 13488   0.135E-01    0.364E-02
DAV:   9    -0.523469231014E+03   -0.19998E-06   -0.13824E-05  7392   0.585E-02
   1 F= -.52346923E+03 E0= -.52346923E+03  d E =-.208845-109

HgO, as DFT relaxed it:
Pnma; a 6.643, b 5.510, c 3.526, α 90.0, β 90.0, γ 90.0
Hg 4c 0.615 0.750 0.749
O 4c 0.864 0.750 0.085
Hg has 2 O at 2.03–2.04 Å.

The relaxation of HgO on the coarser k-mesh, printed by the script:
step   energy/eV  volume/Å³  force/(eV/Å)  pressure/GPa  cycles
   1  -221.35669    133.957        0.0763        -1.792       9
   2  -221.37649    131.292        0.0732        -1.032      11
   3  -221.39059    128.233        0.0065         0.202      13
   4  -221.39096    128.588        0.0019         0.152      13
   5  -221.39083    129.062        0.0023        -0.042      12

VASP's OSZICAR for HgO, on the final 7×4×4 k-mesh:
       N       E                     dE             d eps       ncg     rms          rms(c)
DAV:   1    -0.221415066733E+03   -0.22142E+03   -0.15884E+00  6824   0.135E+01    0.219E+00
DAV:   2    -0.221392512959E+03    0.22554E-01   -0.14449E-01  8128   0.366E+00    0.125E+00
DAV:   3    -0.221391704628E+03    0.80833E-03   -0.10939E-02  7768   0.140E+00    0.513E-01
DAV:   4    -0.221391571877E+03    0.13275E-03   -0.11739E-03  7304   0.272E-01    0.102E-01
DAV:   5    -0.221391577781E+03   -0.59046E-05   -0.22545E-04  7704   0.161E-01    0.442E-02
DAV:   6    -0.221391578786E+03   -0.10047E-05   -0.20376E-05  5808   0.563E-02
   1 F= -.22139158E+03 E0= -.22139158E+03  d E =-.292791-116

SrTiO3, as DFT relaxed it:
Pm-3m; a 3.897, b 3.897, c 3.897, α 90.0, β 90.0, γ 90.0
Sr 1a 0.000 0.000 0.000
Ti 1b 0.500 0.500 0.500
O 3c 0.500 0.000 0.500
Sr has 12 O at 2.76 Å; Ti has 6 O at 1.95 Å.

The relaxation of SrTiO3 on the coarser k-mesh, printed by the script:
step  energy/eV  volume/Å³  force/(eV/Å)  pressure/GPa  cycles
   1  -69.40062     59.767             0        -1.803       8
   2  -69.40406     59.182             0         0.051      10

VASP's OSZICAR for SrTiO3, on the final 6×6×6 k-mesh:
       N       E                     dE             d eps       ncg     rms          rms(c)
DAV:   1    -0.694370584682E+02   -0.69437E+02   -0.95429E-01  2400   0.866E+00    0.730E+00
DAV:   2    -0.694224707137E+02    0.14588E-01   -0.84081E-02  3072   0.373E+00    0.432E+00
DAV:   3    -0.694247934798E+02   -0.23228E-02   -0.42350E-02  3184   0.237E+00    0.137E+00
DAV:   4    -0.694199428251E+02    0.48507E-02   -0.11657E-02  3360   0.127E+00    0.229E-01
DAV:   5    -0.694199394523E+02    0.33728E-05   -0.57242E-04  2448   0.142E-01    0.310E-01
DAV:   6    -0.694199454261E+02   -0.59738E-05   -0.40999E-05  2976   0.651E-02    0.153E-02
DAV:   7    -0.694199464688E+02   -0.10427E-05   -0.30991E-06  2480   0.120E-02
   1 F= -.69419946E+02 E0= -.69419946E+02  d E =-.674109E-17

The lowest states of the two searches for Sr4Ti6HgPbO18, in the potential:
group  atoms  Å³/atom  meV/atom
P1        60    11.79       0.0
P1        60    11.78       0.2
P1        60    11.78       0.3
P1        60    11.79       0.5
P1        60    11.78       0.7
P1        60    11.78       0.9
P1        60    11.79       2.1
P1        60    11.79       2.2
P1        60    11.78       2.3
P1        60    11.79       2.3
P1        60    11.78       2.4
P1        60    11.78       2.4

The lowest of them:
P1; a 5.494, b 7.783, c 16.539, α 90.1, β 90.3, γ 90.0
Sr 0.484 0.999 0.999
Sr 0.511 0.497 0.670
Sr 0.498 0.499 0.004
Sr 0.004 0.495 0.503
Sr 0.989 0.999 0.168
Sr 0.499 0.998 0.336
Sr 0.999 0.498 0.171
Sr 0.503 0.498 0.336
Ti 0.008 0.249 0.675
Ti 0.487 0.248 0.838
Ti 0.987 0.245 0.002
Ti 0.008 0.736 0.674
Ti 0.487 0.745 0.838
Ti 0.989 0.751 0.002
Ti 0.494 0.747 0.170
Ti 0.001 0.746 0.338
Ti 0.502 0.744 0.505
Ti 0.494 0.247 0.170
Ti 0.000 0.245 0.339
Ti 0.503 0.243 0.505
Hg 0.986 0.496 0.840
Hg 0.972 0.996 0.836
Pb 0.501 0.996 0.672
Pb 0.004 0.994 0.509
O 0.432 0.500 0.842
O 0.788 0.299 0.759
O 0.295 0.246 0.736
O 0.570 0.001 0.819
O 0.701 0.254 0.925
O 0.215 0.197 0.901
O 0.978 0.003 0.677
O 0.234 0.768 0.574
O 0.741 0.745 0.588
O 0.040 0.501 0.656
O 0.294 0.755 0.736
O 0.785 0.703 0.759
O 0.484 0.502 0.503
O 0.213 0.803 0.901
O 0.699 0.747 0.925
O 0.024 0.501 0.976
O 0.741 0.259 0.587
O 0.235 0.235 0.575
O 0.986 0.002 0.333
O 0.235 0.768 0.241
O 0.733 0.754 0.250
O 0.013 0.502 0.324
O 0.267 0.748 0.408
O 0.762 0.733 0.418
O 0.476 0.501 0.169
O 0.766 0.279 0.085
O 0.258 0.256 0.071
O 0.513 0.001 0.154
O 0.734 0.249 0.250
O 0.236 0.234 0.241
O 0.961 0.001 0.009
O 0.759 0.271 0.417
O 0.265 0.256 0.408
O 0.517 0.002 0.490
O 0.259 0.746 0.071
O 0.767 0.722 0.085
Sr has 10 to 12 O at 2.52–3.04 Å; Ti has 6 O at 1.84–2.15 Å; Hg has 4 O at 2.23–2.62 Å; Pb has 8 or 9 O at 2.42–2.88 Å.

The lowest states of the two searches for Sr2Ti6Hg3PbO18, in the potential:
group  atoms  Å³/atom  meV/atom
P1        60    11.59       0.0
Cm        60    11.64       0.0
P1        60    11.59       0.1
P1        60    11.59       0.2
P1        60    11.59       0.2
Cc        60    11.59       0.2
Cc        60    11.59       0.3
P1        60    11.59       0.4
Imm2      60    11.61       1.1
P-1       60    11.57       2.9
P1        60    11.58       3.0
P1        60    11.58       3.3

The lowest of them:
P1; a 7.593, b 9.538, c 11.035, α 106.9, β 90.0, γ 113.5
Sr 0.929 0.833 0.083
Sr 0.738 0.500 0.249
Sr 0.263 0.503 0.750
Sr 0.072 0.168 0.917
Ti 0.680 0.845 0.336
Ti 0.169 0.844 0.339
Ti 0.509 0.512 0.506
Ti 0.003 0.512 0.503
Ti 0.343 0.178 0.672
Ti 0.839 0.180 0.673
Ti 0.174 0.845 0.840
Ti 0.667 0.844 0.839
Ti 0.012 0.510 0.003
Ti 0.504 0.511 0.006
Ti 0.841 0.178 0.172
Ti 0.330 0.177 0.170
Hg 0.432 0.847 0.094
Hg 0.248 0.514 0.259
Hg 0.099 0.178 0.425
Hg 0.914 0.845 0.591
Hg 0.766 0.513 0.758
Hg 0.580 0.179 0.925
Pb 0.593 0.172 0.418
Pb 0.415 0.841 0.585
O 0.423 0.849 0.355
O 0.260 0.519 0.524
O 0.232 0.466 0.968
O 0.068 0.132 0.134
O 0.133 0.693 0.145
O 0.523 0.625 0.179
O 0.269 0.959 0.013
O 0.392 0.360 0.311
O 0.720 0.961 0.214
O 0.072 0.627 0.381
O 0.943 0.359 0.113
O 0.584 0.693 0.946
O 0.094 0.191 0.693
O 0.930 0.856 0.860
O 0.898 0.798 0.301
O 0.733 0.464 0.469
O 0.803 0.025 0.480
O 0.189 0.961 0.513
O 0.937 0.293 0.346
O 0.056 0.693 0.646
O 0.384 0.296 0.550
O 0.748 0.964 0.717
O 0.612 0.690 0.444
O 0.245 0.024 0.278
O 0.759 0.522 0.025
O 0.596 0.189 0.190
O 0.566 0.134 0.638
O 0.402 0.801 0.803
O 0.468 0.362 0.812
O 0.857 0.293 0.847
O 0.602 0.626 0.680
O 0.727 0.028 0.979
O 0.051 0.629 0.883
O 0.410 0.295 0.049
O 0.274 0.028 0.781
O 0.920 0.360 0.615
Sr has 10 O at 2.49–2.92 Å; Ti has 6 O at 1.86–2.17 Å; Hg has 4 O at 2.24–2.46 Å; Pb has 9 O at 2.43–2.88 Å.

The lowest states of the two searches for Sr2Ti5Hg2PbO15, in the potential:
group  atoms  Å³/atom  meV/atom
P1        50    11.67       0.0
R3        25    11.65       0.1
P1        25    11.66       0.1
P1        25    11.67       1.1
P1        50    11.66       1.4
P1        50    11.67       1.7
P1        50    11.68       1.7
P1        50    11.67       1.7
P1        50    11.67       1.7
P1        50    11.68       1.8
P1        50    11.68       1.8
P1        50    11.68       2.1

The lowest of them:
P1; a 5.449, b 9.437, c 11.768, α 82.4, β 76.7, γ 90.0
Sr 0.452 0.152 0.099
Sr 0.753 0.249 0.499
Sr 0.952 0.652 0.098
Sr 0.351 0.451 0.300
Ti 0.303 0.104 0.397
Ti 0.006 0.003 0.992
Ti 0.904 0.305 0.194
Ti 0.703 0.901 0.596
Ti 0.104 0.701 0.795
Ti 0.803 0.601 0.397
Ti 0.504 0.502 0.995
Ti 0.406 0.801 0.192
Ti 0.205 0.403 0.596
Ti 0.602 0.203 0.796
Hg 0.151 0.050 0.696
Hg 0.553 0.851 0.894
Hg 0.654 0.553 0.696
Hg 0.053 0.353 0.896
Pb 0.861 0.957 0.288
Pb 0.260 0.757 0.487
O 0.717 0.747 0.511
O 0.974 0.144 0.110
O 0.342 0.947 0.308
O 0.731 0.054 0.708
O 0.961 0.848 0.911
O 0.597 0.199 0.309
O 0.839 0.558 0.910
O 0.185 0.416 0.109
O 0.003 0.988 0.509
O 0.351 0.840 0.713
O 0.101 0.203 0.307
O 0.332 0.641 0.911
O 0.675 0.386 0.110
O 0.506 0.013 0.512
O 0.852 0.757 0.713
O 0.220 0.252 0.506
O 0.477 0.646 0.108
O 0.842 0.448 0.307
O 0.228 0.549 0.711
O 0.462 0.346 0.910
O 0.095 0.696 0.304
O 0.341 0.059 0.910
O 0.687 0.915 0.110
O 0.512 0.480 0.509
O 0.847 0.341 0.706
O 0.587 0.696 0.310
O 0.836 0.144 0.909
O 0.178 0.887 0.108
O 0.019 0.509 0.503
O 0.358 0.255 0.708
Sr has 12 O at 2.55–2.90 Å; Ti has 6 O at 1.84–2.11 Å; Hg has 5 or 6 O at 2.26–2.72 Å; Pb has 11 or 12 O at 2.51–3.04 Å.

The lowest states of the two searches for SrTi4Hg2PbO12, in the potential:
group  atoms  Å³/atom  meV/atom
P21/c     40    11.68       0.0
P21/c     40    11.68       0.0
P-1       40    11.68       0.8
P-1       40    11.68       0.8
P-1       40    11.68       1.1
P-1       40    11.68       1.1
P21/c     40    11.68       3.0
P21/c     40    11.67       3.0
Cc        40    11.60       3.7
Cc        40    11.60       3.7
P1        60    11.60       3.7
P1        60    11.60       4.1

The lowest of them:
P21/c; a 7.683, b 7.737, c 10.988, α 90.0, β 134.3, γ 90.0
Sr 2a 0.000 0.500 0.500
Ti 4e 0.000 0.244 0.255
Ti 4e 0.496 0.248 0.748
Hg 2c 0.000 0.000 0.500
Hg 2b 0.500 0.500 0.500
Pb 2d 0.500 0.500 0.000
O 4e 0.324 0.705 0.513
O 4e 0.266 0.263 0.490
O 4e 0.044 0.009 0.259
O 4e 0.481 0.480 0.764
O 4e 0.768 0.246 0.276
O 4e 0.831 0.796 0.321
Sr has 12 O at 2.63–2.87 Å; Ti has 6 O at 1.81–2.17 Å; Hg has 2 or 4 O at 2.12–2.51 Å; Pb has 10 O at 2.50–2.93 Å.

The lowest states of the two searches for SrTi3HgPbO9, in the potential:
group  atoms  Å³/atom  meV/atom
P1        30    11.74       0.0
P3        30    11.72       0.4
P3        30    11.74       0.7
P3        30    11.72       0.9
P1        30    11.74       1.3
P1        30    11.77       4.1
P1        60    11.75       4.8
P1        60    11.74       4.9
P1        60    11.76       4.9
P1        60    11.77       5.0
P1        60    11.75       5.2
P1        60    11.74       5.3

The lowest of them:
P1; a 5.468, b 5.470, c 13.580, α 89.5, β 89.6, γ 60.1
Sr 0.667 0.664 0.003
Sr 0.334 0.332 0.171
Ti 0.994 0.994 0.584
Ti 0.329 0.328 0.920
Ti 0.661 0.658 0.753
Ti 0.000 0.996 0.084
Ti 0.333 0.328 0.416
Ti 0.666 0.664 0.250
Hg 0.663 0.665 0.502
Hg 0.002 0.997 0.336
Pb 0.992 0.991 0.830
Pb 0.329 0.322 0.665
O 0.328 0.811 0.679
O 0.260 0.083 0.512
O 0.871 0.339 0.675
O 0.670 0.251 0.510
O 0.534 0.480 0.846
O 0.197 0.668 0.012
O 0.003 0.532 0.844
O 0.803 0.882 0.679
O 0.485 0.000 0.846
O 0.345 0.865 0.175
O 0.142 0.202 0.014
O 0.798 0.337 0.178
O 0.665 0.143 0.014
O 0.410 0.584 0.343
O 0.084 0.665 0.511
O 0.008 0.411 0.345
O 0.874 0.793 0.178
O 0.579 0.011 0.342
Sr has 12 O at 2.52–2.96 Å; Ti has 6 O at 1.84–2.13 Å; Hg has 3 or 5 O at 2.25–2.68 Å; Pb has 9 or 10 O at 2.46–2.94 Å.

The lowest states of the two searches for Sr5Ti6HgO18, in the potential:
group  atoms  Å³/atom  meV/atom
P1        60    11.72       0.0
Pmc21     60    11.76       0.8
P1        60    11.72       0.9
P1        60    11.72       0.9
P1        60    11.72       1.5
Cm        60    11.75       1.8
Cm        60    11.74       1.8
P1        60    11.72       2.8
P1        60    11.73       2.9
P1        60    11.72       3.0
P1        60    11.72       3.0
P1        60    11.72       3.3

The lowest of them:
P1; a 5.486, b 5.488, c 23.364, α 90.0, β 89.9, γ 89.8
Sr 0.286 0.289 0.582
Sr 0.779 0.800 0.918
Sr 0.790 0.790 0.581
Sr 0.805 0.777 0.748
Sr 0.288 0.289 0.416
Sr 0.288 0.283 0.082
Sr 0.289 0.287 0.249
Sr 0.788 0.788 0.415
Sr 0.790 0.787 0.083
Sr 0.789 0.787 0.249
Ti 0.273 0.782 0.997
Ti 0.299 0.779 0.665
Ti 0.299 0.773 0.831
Ti 0.779 0.295 0.997
Ti 0.787 0.274 0.665
Ti 0.788 0.274 0.831
Ti 0.285 0.786 0.498
Ti 0.288 0.784 0.163
Ti 0.285 0.784 0.331
Ti 0.784 0.286 0.498
Ti 0.785 0.282 0.164
Ti 0.786 0.285 0.331
Hg 0.266 0.288 0.913
Hg 0.289 0.274 0.748
O 0.049 0.049 0.502
O 0.017 0.015 0.666
O 0.990 0.007 0.833
O 0.257 0.742 0.917
O 0.268 0.765 0.586
O 0.326 0.862 0.752
O 0.057 0.535 0.012
O 0.084 0.509 0.682
O 0.081 0.511 0.817
O 0.542 0.543 0.502
O 0.577 0.574 0.667
O 0.582 0.595 0.834
O 0.856 0.331 0.917
O 0.821 0.322 0.585
O 0.730 0.264 0.752
O 0.523 0.073 0.989
O 0.527 0.063 0.656
O 0.502 0.090 0.853
O 0.024 0.024 0.002
O 0.048 0.047 0.167
O 0.046 0.046 0.335
O 0.315 0.814 0.418
O 0.322 0.818 0.084
O 0.275 0.776 0.251
O 0.042 0.549 0.494
O 0.045 0.546 0.160
O 0.045 0.545 0.341
O 0.567 0.569 0.001
O 0.545 0.543 0.168
O 0.546 0.546 0.334
O 0.775 0.275 0.418
O 0.768 0.271 0.084
O 0.815 0.313 0.251
O 0.547 0.043 0.509
O 0.548 0.043 0.175
O 0.546 0.045 0.328
Sr has 10 to 12 O at 2.48–3.08 Å; Ti has 6 O at 1.83–2.14 Å; Hg has 4 O at 2.19–2.54 Å.

The lowest states of the two searches for Sr3Ti5Hg2O15, in the potential:
group  atoms  Å³/atom  meV/atom
Cc        50    11.61       0.0
R3        50    11.58       2.2
P1        50    11.56       2.3
Cc        50    11.63       3.1
P1        50    11.59       3.7
R3c       50    11.57       4.2
R3        50    11.57       4.2
R3        50    11.57       4.3
R3        50    11.58       4.4
P1        50    11.58       4.4
Cm        50    11.58       4.5
P1        50    11.59       4.8

The lowest of them:
Cc; a 38.918, b 5.459, c 5.514, α 90.0, β 97.5, γ 90.0
Sr 4a 0.800 0.248 0.397
Sr 4a 0.700 0.750 0.788
Sr 4a 0.600 0.248 0.174
Ti 4a 0.851 0.754 0.441
Ti 4a 0.949 0.255 0.006
Ti 4a 0.750 0.749 0.346
Ti 4a 0.648 0.747 0.226
Ti 4a 0.547 0.758 0.126
Hg 4a 0.900 0.753 0.979
Hg 4a 0.999 0.248 0.564
O 4a 0.857 0.542 0.123
O 4a 0.747 0.507 0.071
O 4a 0.654 0.492 0.005
O 4a 0.556 0.972 0.887
O 4a 0.959 0.053 0.749
O 4a 0.845 0.034 0.190
O 4a 0.754 0.008 0.092
O 4a 0.647 0.991 0.983
O 4a 0.544 0.535 0.444
O 4a 0.941 0.547 0.825
O 4a 0.902 0.836 0.473
O 4a 0.802 0.708 0.371
O 4a 0.701 0.781 0.288
O 4a 0.599 0.710 0.202
O 4a 0.999 0.335 0.108
Sr has 11 or 12 O at 2.49–2.96 Å; Ti has 6 O at 1.82–2.16 Å; Hg has 3 or 4 O at 2.22–2.56 Å.

The lowest states of the two searches for SrTi3Hg2O9, in the potential:
group  atoms  Å³/atom  meV/atom
Pc        60    11.45       0.0
P3        30    11.43       0.3
P1        60    11.45       1.4
P1        60    11.45       1.4
P1        60    11.43       1.5
P1        60    11.43       1.5
Pm        60    11.43       2.9
P1        60    11.45       3.4
P1        60    11.45       3.4
P1        60    11.43       4.0
P3        30    11.44       4.1
P1        60    11.44       4.3

The lowest of them:
Pc; a 16.371, b 5.398, c 7.774, α 90.0, β 91.2, γ 90.0
Sr 2a 0.142 0.999 0.038
Sr 2a 0.307 0.501 0.029
Ti 2a 0.971 0.996 0.790
Ti 2a 0.639 0.001 0.301
Ti 2a 0.805 0.504 0.296
Ti 2a 0.137 0.506 0.788
Ti 2a 0.307 0.003 0.780
Ti 2a 0.474 0.499 0.784
Hg 2a 0.641 0.501 0.544
Hg 2a 0.806 0.001 0.539
Hg 2a 0.972 0.497 0.543
Hg 2a 0.475 0.999 0.035
O 2a 0.577 0.297 0.334
O 2a 0.048 0.281 0.735
O 2a 0.644 0.914 0.535
O 2a 0.712 0.707 0.241
O 2a 0.809 0.587 0.528
O 2a 0.743 0.205 0.324
O 2a 0.071 0.794 0.794
O 2a 0.879 0.793 0.232
O 2a 0.144 0.467 0.023
O 2a 0.219 0.230 0.770
O 2a 0.311 0.034 0.042
O 2a 0.235 0.731 0.795
O 2a 0.909 0.301 0.320
O 2a 0.546 0.803 0.246
O 2a 0.977 0.917 0.520
O 2a 0.407 0.783 0.834
O 2a 0.477 0.417 0.047
O 2a 0.383 0.703 0.271
Sr has 11 O at 2.46–2.88 Å; Ti has 6 O at 1.84–2.15 Å; Hg has 3 or 6 O at 2.20–2.70 Å.
